# Thermal conductivity of the lattice: CeV3SbF20, polymorph S11

The nominal charges in CeV3SbF20 are Ce +3, V +4, Sb +5 and F -1.

Thermal conductivity of the lattice of polymorph S11, from three-phonon and isotope scattering in the learned potential (phono3py, relaxation times, with the terms between branches)
| T (K) | Mean over directions (W/(m K)) | Share from coherence between branches |
| --- | --- | --- |
| 100 | 0.989 | 13% |
| 200 | 0.690 | 39% |
| 300 | 0.645 | 55% |
| 600 | 0.640 | 76% |
| 900 | 0.661 | 84% |

At 300 K, in W/(m K)
| Mean | Error bar | Along a | Along b | Along c | Mean with 30 nm grains |
| --- | --- | --- | --- | --- | --- |
| 0.64 | ±0.10 | 0.910 | 0.447 | 0.527 | 0.593 |

Sources of the error bar of S11, added in quadrature
| Source | Arithmetic | Change (W/(m K)) |
| --- | --- | --- |
| Mesh, carried on to an endless one | (0.645 − 0.613)/(∛(84/36) − 1) | 0.098 |
| Range of the constants | 0.634 − 0.613 | 0.021 |

Diffusivity κ/C and effusivity √(κC) of S11, from the mean conductivity and the harmonic heat capacity
| T (K) | κ (W/(m K)) | C (MJ/(m³ K)) | Diffusivity (mm²/s) | Effusivity (W √s/(m² K)) |
| --- | --- | --- | --- | --- |
| 100 | 0.989 | 1.16 | 0.855 | 1070 |
| 300 | 0.645 | 2.29 | 0.281 | 1220 |
| 600 | 0.640 | 2.68 | 0.239 | 1310 |

The modes of S11 at 300 K, with medians weighted by the heat carried as particles
| Median frequency (THz) | Speed (km/s) | Lifetime (ps) | Mean free path (nm) |
| --- | --- | --- | --- |
| 1.0 | 1.36 | 3.9 | 5.5 |

Anharmonicity of S11
| T (K) | Width ÷ frequency, capped at 100%, mean by heat capacity | Heat capacity in overdamped modes | Anharmonic share of the rms force |
| --- | --- | --- | --- |
| 100 | 1.3% | 0.0% | 21% |
| 300 | 3.8% | 0.0% | 34% |
| 600 | 7.3% | 0.0% | 48% |

Limits and warnings
The bar is the mean's alone, and covers the mesh and the range of the third-order constants, but those constants weren't tested against DFT for S11. It doesn't cover the harmonic supercell's size, four-phonon scattering, the shift of frequencies with temperature or defects, which may matter more.
The formula for the coherence counts beating within one layer, chain or molecular unit as flow, even where no force joins that unit to the next. So it can overstate the conductivity across weak bonds, and with it the mean, which the bar doesn't cover.
For these phonons DFT's structure of S11 was relaxed afresh in the learned potential, which changed it by 1.9% in volume and up to 0.50 Å in an atom's place. The phonons are those of the result, which can differ from the search's structure too.
The potential has no spins, so magnetic order, its heat capacity and its coupling to the lattice are left out.
In S11 48% of the rms force at 600 K isn't harmonic, so its values at that temperature and above are rough.
No separate long-range electric term is added to the phonons, so the splitting of longitudinal from transverse optical modes is missing at Γ and rough near it.
The values are for a perfect crystal, and assume that the phase survives at each temperature.

Wall time and hardware
The test of anharmonicity, the third-order constants and phono3py's three runs, in the learned potential, for S11 (50 atoms in the cell): 1,417 s on one H100 and 20 CPU cores, both shared with up to five other calculations.


Relaxed in the learned potential, S11 has the same structure as S8, with no atom over 0.01 Å from its counterpart. So these values
  are that one structure's, and can't tell those polymorphs apart.

The Lorentzian lines in the terms between branches overstate the pairs of modes far apart in frequency. A rough test that took the
  modes as damped oscillators puts that at up to 5% of the mean at 300 K. But it grows on heating, so the rise with temperature
  may be false.

The mesh misses the longest sound waves, which its part of the bar doesn't cover. In other structures that left the conductivity
  too low as a rule, most of all when cold.

